# The removal of an element for F1-1: K2Ca2Ge3F18

Its self-consistent runs, the preliminary ones and those for corrections included. Energies and band edges depend on the cutoff and k-points, and different programs and functionals share no zero
| Program | Functional | Cutoff (eV) | Cell | Å³/atom | k-points | Energy (eV) | Pressure (GPa) | Largest force (eV/Å) |
| --- | --- | --- | --- | --- | --- | --- | --- | --- |
| VASP | r2scan+rvv10 (spin) | 500 | Ca4Ge6F36 | 15.652 | 5 | −356.36403 |  | 0.6262 |
| VASP | r2scan+rvv10 (spin) | 600 | Ca4Ge6F36 | 14.956 | 14 | −357.22547 | −0.014 | 0.0182 |
| VASP | r2scan+rvv10 (spin) | 600 | Ca4Ge6F36 | 14.923 | 8 | −357.22484 | 0.019 | 0.0073 |
| VASP | r2scan+rvv10 (spin) | 500 | Ca4Ge6F36 | 15.072 | 5 | −356.22156 |  | 0.6115 |
| VASP | r2scan+rvv10 (spin) | 600 | Ca4Ge6F36 | 14.874 | 8 | −357.22606 | 0.036 | 0.0094 |
| VASP | r2scan+rvv10 (spin) | 600 | Ca4Ge6F36 | 14.903 | 5 | −357.22546 | −0.003 | 0.0135 |
| VASP | r2scan+rvv10 | 500 | Ca4Ge6F36 | 14.923 | 8 | −355.31356 |  | 0.8796 |
| VASP | r2scan+rvv10 (spin) | 500 | Ca4Ge6F36 | 14.923 | 8 | −357.28262 |  | 0.0304 |
| VASP | r2scan+rvv10 (spin) | 500 | Ca4Ge6F36 | 14.923 | 8 | −357.28222 |  | 0.0280 |
| VASP | r2scan+rvv10 (spin) | 500 | Ca4Ge6F36 | 14.923 | 8 | −357.27782 |  | 0.0350 |
| VASP | r2scan+rvv10 (spin) | 500 | Ca4Ge6F36 | 14.923 | 8 | −357.28242 |  | 0.0280 |
| VASP | r2scan+rvv10 (spin) | 500 | Ca4Ge6F36 | 14.923 | 8 | −357.28228 |  | 0.0286 |
| VASP | r2scan+rvv10 (spin) | 500 | Ca4Ge6F36 | 14.923 | 8 | −357.27783 |  | 0.0355 |
| VASP | r2scan+rvv10 (spin) | 600 | Ca4Ge6F36 | 14.923 | 14 | −357.22550 | 0.005 | 0.0064 |
| VASP | r2scan+rvv10 (spin) | 600 | Ca4Ge6F36 | 14.923 | 14 | −357.22546 | −0.044 | 0.0065 |
| VASP | r2scan+rvv10 (spin) | 500 | Ca4Ge6F36 | 15.072 | 11 | −356.22868 |  | 0.6118 |
| VASP | r2scan+rvv10 (spin) | 500 | Ca4Ge6F36 | 15.072 | 11 | −356.11340 |  | 0.6004 |
| VASP | r2scan+rvv10 (spin) | 500 | Ca4Ge6F36 | 15.072 | 11 | −356.11333 |  | 0.6015 |
| VASP | r2scan+rvv10 (spin) | 500 | Ca4Ge6F36 | 15.072 | 11 | −356.20631 |  | 0.5960 |
| VASP | r2scan+rvv10 (spin) | 500 | F4 | 16.223 | 26 | −11.47967 |  | 0.2208 |
| VASP | r2scan+rvv10 | 600 | F4 | 12.837 | 18 | −11.53377 | −0.118 | 0.0324 |
| VASP | r2scan+rvv10 | 600 | F4 | 12.972 | 21 | −11.53539 | −0.005 | 0.0042 |
| VASP | r2scan+rvv10 | 600 | F4 | 12.972 | 105 | −11.53543 | −0.077 | 0.0054 |
| VASP | r2scan+rvv10 (spin) | 500 | Ca2Ge4F20 | 14.318 | 8 | −212.52219 |  | 0.3079 |
| VASP | r2scan+rvv10 | 600 | Ca2Ge4F20 | 13.690 | 7 | −212.83224 | −0.016 | 0.0373 |
| VASP | r2scan+rvv10 | 600 | Ca2Ge4F20 | 13.690 | 31 | −212.82912 | −0.020 | 0.0384 |
| VASP | r2scan+rvv10 (spin) | 500 | Ca1F6Ge1 | 13.878 | 10 | −68.59895 |  | 0.1273 |
| VASP | r2scan+rvv10 | 600 | Ca1F6Ge1 | 13.299 | 6 | −68.59001 | 0.044 | 0.0072 |
| VASP | r2scan+rvv10 | 600 | Ca1F6Ge1 | 13.299 | 40 | −68.59061 | 0.061 | 0.0076 |
| VASP | r2scan+rvv10 (spin) | 500 | Ca4Ge6F36 | 14.844 | 5 | −357.65141 |  | 0.6571 |
| VASP | r2scan+rvv10 (spin) | 600 | Ca4Ge6F36 | 13.315 | 5 | −358.40108 | −0.032 | 0.0355 |
| VASP | r2scan+rvv10 (spin) | 500 | Ca4Ge6F36 | 14.923 | 5 | −357.28655 |  | 0.0287 |
| VASP | r2scan+rvv10 (spin) | 600 | Ca4Ge6F36 | 14.947 | 5 | −357.22449 | −0.004 | 0.0047 |
| VASP | r2scan+rvv10 (spin) | 600 | Ca4Ge6F36 | 14.923 | 14 | −357.22552 | 0.008 | 0.0070 |
